# Excerpts of the magnetic runs: ErAs3O9 (part 1 of 3)

The nominal charges in ErAs3O9 are Er +3, As +5 and O -2.

Starting structure, polymorph S1, as r²SCAN+rVV10 relaxed it
atoms  volume (Å³ an atom)
26     11.393

Our DFT code, linear response in r²SCAN+U, polymorph S1, in a first state, with U in = Er 4.0 eV, cell repeated 1×1×1
Crystal: 26 atoms, lattice volume = 296.205 Å³
Er (atom 24 and its equivalents): n₀ = 10.9964, χ₀ = -0.0125 eV⁻¹, χ = -0.0124 eV⁻¹, U = 0.752 eV

Mean energy of the shell's filled levels (eV), polymorph S1, and the U at which r²SCAN+U meets HSE06: U in + (HSE06 − at U in) / (at U in + 1 − at U in)
element  measured from                      HSE06   at U in  at U in + 1  U (eV)
Er       the mean of the filled O p levels  -0.852  -1.212   -1.764       3.35

Our DFT code, linear response in r²SCAN+U, polymorph S1, in the lowest state of the search below, with U in = Er 3.35 eV, cell repeated 1×1×1
Crystal: 26 atoms, lattice volume = 296.205 Å³
Er (atom 24 and its equivalents): n₀ = 10.9991, χ₀ = -0.0141 eV⁻¹, χ = -0.0140 eV⁻¹, U = 0.569 eV

Mean energy of the shell's filled levels (eV), polymorph S1, and the U at which r²SCAN+U meets HSE06: U in + (HSE06 − at U in) / (at U in + 1 − at U in)
element  measured from                      HSE06   at U in  at U in + 1  U (eV)
Er       the mean of the filled O p levels  -0.852  -0.849   -1.405       3.36

U by element, polymorph S1. The U used comes from the state before the last search, as the mean over that element's sites, and the last column is how far it moves when recalculated in that search's lowest state
element  U used (eV)  from              change (eV)
Er       3.35         matched to HSE06  0.01

Occupation-matrix control in r²SCAN+U, polymorph S1, Er with 11 electrons: 63 of 63 starts converged, and the lowest 42 end within 1 meV an ion of each other.
  
above lowest (eV an ion)  gap (eV)  moments (μB)
0.0000                    4.21      Er +2.97,+2.97

Our DFT code, U-ramping in r²SCAN+U, polymorph S1 (some columns)
ramp step   1: up U = 0.0000 eV  F+E_penalty+E_count = -63621.47710018 eV  (n_scf = 30, accepted)
ramp step   2: up U = 0.2500 eV  F+E_penalty+E_count = -63621.45185428 eV  (n_scf = 10, accepted)
ramp step   3: up U = 0.5000 eV  F+E_penalty+E_count = -63621.42725067 eV  (n_scf = 10, accepted)
ramp step   4: up U = 1.0000 eV  F+E_penalty+E_count = -63621.37985280 eV  (n_scf = 11, accepted)
ramp step   5: up U = 1.5000 eV  F+E_penalty+E_count = -63621.33468624 eV  (n_scf = 11, accepted)
ramp step   6: up U = 2.2500 eV  F+E_penalty+E_count = -63621.27069226 eV  (n_scf = 12, accepted)
ramp step   7: up U = 3.0000 eV  F+E_penalty+E_count = -63621.21069254 eV  (n_scf = 11, accepted)
ramp step   8: up U = 3.3500 eV  F+E_penalty+E_count = -63621.18391697 eV  (n_scf = 9, accepted)

The routes to the ground state at that U, polymorph S1. Each is named for its start, which the run is free to leave. The fillings tried have the nominal charge's count of electrons, or one within an electron of it. Where none of them beat the state that the search began with, an element's lowest filling is that state's
route                          E (eV)        gap (eV)  moments (μB)
lowest of all                  -63621.18392  4.214     Er +2.97,+2.97
each element's lowest filling  -63621.18392  4.214     Er +2.97,+2.97
Our code's search              -63621.18392  4.214     Er +2.97,+2.97
U-ramping                      -63621.18392  4.214     Er +2.97,+2.97

Unlike fillings after relaxation of the cell and atoms in r²SCAN+U+D4, polymorph S1. The spin orders are calculated on filling 2
state      atoms  volume (Å³ an atom)  space group  E (eV)        gap (eV)  moments (μB)
filling 1  26     11.483               R-3m         -63623.64152  4.264     Er +2.97,+2.97
filling 2  26     11.483               R-3m         -63623.64152  4.264     Er +2.97,+2.97

The primitive cell to which the supercells and wavevectors below refer, and its spins, polymorph S1
a =  -0.0000  -4.8225   4.9418  (Å; length 6.905)
b =   4.1762   2.4111   4.9417  (Å; length 6.905)
c =  -4.1763   2.4111   4.9417  (Å; length 6.905)
element  fractional position   moment (μB)
Er       0.3313 0.3316 0.3314  +2.97
Er       0.6681 0.6684 0.6682  +2.97

Collinear spin orders in r²SCAN+U, polymorph S1, with the occupation matrices held (which in tests changed such energies by up to about a third): the lowest 13 of 13, each against parallel spins in its own supercell (rows of the matrix on the primitive cell)
supercell    spins   above parallel (meV a primitive cell)  gap (eV)
100/010/002  uudd    -0.003                                 4.26
100/010/003  uuuudd  -0.002                                 4.26
100/011/002  uudd    -0.001                                 4.26
102/012/003  uuuddu  -0.000                                 4.27
102/012/003  uuuddd  0.000                                  4.27
101/011/002  uddu    0.001                                  4.26
100/011/002  uddu    0.001                                  4.26
100/010/002  uddu    0.003                                  4.26
100/010/003  ududdu  0.003                                  4.26
100/010/001  ud      0.005                                  4.26
102/012/003  uuduud  0.006                                  4.27
102/012/003  uududd  0.006                                  4.27
101/011/002  uudd    0.007                                  4.26

The order that is called the lowest from here on, polymorph S1
uu in 100/010/001
It lies 0.003 meV a primitive cell above uudd in 100/010/002, and is taken because a near-tie goes to the earlier supercell in a fixed list, and to parallel spins.

Heisenberg fit, E = −Σ J s·s′ over pairs of unit spins within 7.72 Å, polymorph S1: 13 orders, rms energy 0.004 meV, rms miss of an order that is left out 0.002 meV
pair   distance (Å)  pairs a cell  J (meV)         error (meV)
Er–Er  4.82–4.82     3             0.001           0.000
Er–Er  4.99–4.99     1             not determined
Er–Er  6.87–6.87     3             not determined
Er–Er  6.90–6.91     6             not determined

Our DFT code, HSE06, polymorph S1, the lowest order, run in supercell 100/010/001
Crystal: 26 atoms, lattice volume = 298.568 Å³
Magnetization: 6.0000 μB (124.0000 up, 118.0000 down)
Absolute magnetization: 6.0318 μB (∫|ρ↑−ρ↓|, with the PAW one-centre terms)
E sigma→0 (E₀):  -63527.020594 eV

Our DFT code, HSE06, polymorph S1, a rival (ud in 100/010/001), run in supercell 100/010/001
Crystal: 26 atoms, lattice volume = 298.568 Å³
Magnetization: 0.0000 μB (121.0000 up, 121.0000 down)
Absolute magnetization: 6.0311 μB (∫|ρ↑−ρ↓|, with the PAW one-centre terms)
E sigma→0 (E₀):  -63527.020592 eV

That rival above the lowest order, polymorph S1. It is the closest among the orders that fit one supercell with the lowest, kept their moments before the hybrid and differ from it in the fitted pairs' alignments. The hybrid's difference is rounded to a hundredth of a meV
functional  meV a primitive cell
r²SCAN+U    0.005
HSE06       0.000
other orders that lie below that rival in r²SCAN+U and weren't run in HSE06: 9, the nearest within 0.000 meV of the lowest

No Monte Carlo for polymorph S1, as the fit doesn't determine the couplings: the orders' rms energy is under a tenth of a meV
range of the orders' energies, a spin, over k_B (K): 0.0583

The lowest order after its own relaxation in r²SCAN+U+D4, polymorph S1
state         atoms  volume (Å³ an atom)  space group  E (eV)        gap (eV)  moments (μB)
lowest order  26     11.483               R-3m         -63623.63511  4.246     Er +2.97,+2.97



Our DFT code, the run with spin–orbit coupling, polymorph S1. Fully relativistic potentials give this energy a zero of its own.
  R²SCAN+U gives a shell that isn't half full too little orbital moment, in an f shell by several times, so its orbital and total
  moments here are unreliable
Magnetization: |M| = 5.9024 μB,  M = (+5.9024, -0.0000, +0.0000) μB
E sigma→0 (E₀):  -63558.681793 eV
--- Hubbard shell moments (per corrected site; Tr N in electrons; μ in μ_B) ---
  shell 0 (Er): Tr N=10.9990  μ_S=(+2.8997, -0.0000, +0.0000)  μ_L=(+0.9653, +0.0000, -0.0000)  μ=(+3.8650, +0.0000, -0.0000)
  shell 1 (Er): Tr N=10.9990  μ_S=(+2.8997, -0.0000, +0.0000)  μ_L=(+0.9653, +0.0000, +0.0000)  μ=(+3.8650, +0.0000, +0.0000)

Our DFT code, high-frequency dielectric tensor by linear response in HSE06, polymorph S1, and the hybrid's share of exact exchange
  3.570   -0.000   -0.000
 -0.000    3.570   -0.000
 -0.000   -0.000    3.059
3 / trace = 3 / 10.200 = 0.294
Our DFT code warned that the k-mesh looks too coarse for this response.

On the structure relaxed in r2SCAN+EpsX+D4, polymorph S1 (26 atoms, R-3m, 11.184 Å³ an atom). The gaps are between the points of a coarse k-mesh, and so are upper limits
method and order              E (eV)        gap (eV)  net moment (μB)  moments (μB)
r2SCAN+EpsX+D4, lowest order  -63600.99797  7.612     6.0              Er +2.98,+2.98
HSE06+D4, lowest order        -63532.30294  5.982     6.0              Er +2.97,+2.97

The lowest order's own cell after that relaxation, and its moments over 0.3 μB, polymorph S1
a =   0.0000  -4.7677   4.9238  (Å; length 6.854)
b =   4.1289   2.3838   4.9238  (Å; length 6.854)
c =  -4.1289   2.3838   4.9238  (Å; length 6.854)
element  fractional position   moment (μB)
Er       0.3313 0.3317 0.3315  +2.98
Er       0.6680 0.6683 0.6681  +2.98

Starting structure, polymorph S12, as r²SCAN+rVV10 relaxed it
atoms  volume (Å³ an atom)
52     15.453

Our DFT code, linear response in r²SCAN+U, polymorph S12, in a first state, with U in = Er 4.0 eV, cell repeated 1×1×1
Crystal: 52 atoms, lattice volume = 803.571 Å³
Er (atom 48 and its equivalents): n₀ = 10.9900, χ₀ = -0.0108 eV⁻¹, χ = -0.0106 eV⁻¹, U = 1.333 eV

Mean energy of the shell's filled levels (eV), polymorph S12, and the U at which r²SCAN+U meets HSE06: U in + (HSE06 − at U in) / (at U in + 1 − at U in)
element  measured from                      HSE06   at U in  at U in + 1  U (eV)
Er       the mean of the filled O p levels  -0.053  -0.443   -0.988       3.28

Our DFT code, linear response in r²SCAN+U, polymorph S12, in the lowest state of the search below, with U in = Er 3.28 eV, cell repeated 1×1×1
Crystal: 52 atoms, lattice volume = 803.571 Å³
Er (atom 48 and its equivalents): n₀ = 10.9921, χ₀ = -0.0121 eV⁻¹, χ = -0.0119 eV⁻¹, U = 0.940 eV
Er (atom 49 and its equivalents): n₀ = 10.9921, χ₀ = -0.0121 eV⁻¹, χ = -0.0119 eV⁻¹, U = 0.940 eV
Er (atom 50 and its equivalents): n₀ = 10.9921, χ₀ = -0.0121 eV⁻¹, χ = -0.0119 eV⁻¹, U = 0.940 eV
Er (atom 51 and its equivalents): n₀ = 10.9921, χ₀ = -0.0121 eV⁻¹, χ = -0.0119 eV⁻¹, U = 0.940 eV

Mean energy of the shell's filled levels (eV), polymorph S12, and the U at which r²SCAN+U meets HSE06: U in + (HSE06 − at U in) / (at U in + 1 − at U in)
element  measured from                      HSE06   at U in  at U in + 1  U (eV)
Er       the mean of the filled O p levels  -0.053  -0.049   -0.595       3.29

U by element, polymorph S12. The U used comes from the state before the last search, as the mean over that element's sites, and the last column is how far it moves when recalculated in that search's lowest state
element  U used (eV)  from              change (eV)
Er       3.28         matched to HSE06  0.01

Occupation-matrix control in r²SCAN+U, polymorph S12, Er with 11 electrons: 63 of 63 starts converged, and the lowest 10 end within 1 meV an ion of each other.
  
above lowest (eV an ion)  gap (eV)  moments (μB)
0.0000                    4.20      Er |m| 2.96 to 2.96

The routes to the ground state at that U, polymorph S12. Each is named for its start, which the run is free to leave. The fillings tried have the nominal charge's count of electrons, or one within an electron of it. Where none of them beat the state that the search began with, an element's lowest filling is that state's
route                          E (eV)         gap (eV)  moments (μB)
lowest of all                  -127241.9553   4.199     Er +2.96,+2.96,+2.96,+2.96
each element's lowest filling  -127241.95529  4.199     Er +2.96,+2.96,+2.96,+2.96
Our code's search              -127241.9553   4.199     Er +2.96,+2.96,+2.96,+2.96
U-ramping                      not converged            none

Unlike fillings after relaxation of the cell and atoms in r²SCAN+U+D4, polymorph S12. The spin orders are calculated on filling 2
state      atoms  volume (Å³ an atom)  space group  E (eV)         gap (eV)  moments (μB)
filling 1  52     15.701               Pna2_1       -127245.77525  4.221     Er +2.97,+2.97,+2.97,+2.97
filling 2  52     15.701               Pna2_1       -127245.77544  4.221     Er +2.97,+2.97,+2.97,+2.97

The primitive cell to which the supercells and wavevectors below refer, and its spins, polymorph S12
a =  -0.0008   7.1787  -0.0009  (Å; length 7.179)
b =  -0.0009  -0.0013   9.9775  (Å; length 9.978)
c =  11.3992  -0.0013  -0.0010  (Å; length 11.399)
element  fractional position   moment (μB)
Er       0.1690 0.5004 0.5233  +2.97
Er       0.6690 0.0005 0.9772  +2.97
Er       0.3316 0.5007 0.0232  +2.97
Er       0.8317 0.0007 0.4772  +2.97

Collinear spin orders in r²SCAN+U, polymorph S12, with the occupation matrices held (which in tests changed such energies by up to about a third): the lowest 14 of 18, each against parallel spins in its own supercell (rows of the matrix on the primitive cell)
supercell    spins     above parallel (meV a primitive cell)  gap (eV)
110/020/001  uudddduu  -0.042                                 4.23
110/020/001  uudduddu  -0.036                                 4.23
100/010/001  uddu      -0.034                                 4.23
101/010/002  uudddduu  -0.029                                 4.23
101/010/002  uuuudddd  -0.029                                 4.23
100/010/001  uudd      -0.026                                 4.23
101/010/002  uuuddudu  -0.025                                 4.23
101/010/002  uuuuuddd  -0.025                                 4.23
100/010/002  uuudduud  -0.024                                 4.23
100/010/002  uuuduudd  -0.021                                 4.23
100/010/002  ududdudu  -0.020                                 4.23
100/010/002  udududdu  -0.019                                 4.23
100/010/002  uuudddud  -0.016                                 4.23
100/010/002  uuududdd  -0.016                                 4.23

The order that is called the lowest from here on, polymorph S12
uddu in 100/010/001
It lies 0.009 meV a primitive cell above uudddduu in 110/020/001, and is taken because a near-tie goes to the earlier supercell in a fixed list, and to parallel spins.

Heisenberg fit, E = −Σ J s·s′ over pairs of unit spins within 8.91 Å, polymorph S12: 18 orders, rms energy 0.024 meV, rms miss of an order that is left out 0.001 meV
pair   distance (Å)  pairs a cell  J (meV)  error (meV)
Er–Er  5.57–5.57     4             0.000    0.000
Er–Er  5.82–5.82     4             -0.003   0.000
Er–Er  6.91–6.91     4             0.000    0.000
Er–Er  7.18–7.18     4             -0.002   0.000
Er–Er  8.03–8.04     8             -0.000   0.000
Er–Er  8.28–8.28     4             -0.000   0.000
Er–Er  8.75–8.75     8             -0.000   0.000

Our DFT code, HSE06, polymorph S12, the lowest order, run in supercell 100/010/001
Crystal: 52 atoms, lattice volume = 816.472 Å³
Magnetization: 0.0000 μB (242.0000 up, 242.0000 down)
Absolute magnetization: 12.0757 μB (∫|ρ↑−ρ↓|, with the PAW one-centre terms)
E sigma→0 (E₀):  -127054.974447 eV

Our DFT code, HSE06, polymorph S12, a rival (uudd in 100/010/001), run in supercell 100/010/001
Crystal: 52 atoms, lattice volume = 816.472 Å³
Magnetization: 0.0000 μB (242.0000 up, 242.0000 down)
Absolute magnetization: 12.0753 μB (∫|ρ↑−ρ↓|, with the PAW one-centre terms)
E sigma→0 (E₀):  -127054.974442 eV

That rival above the lowest order, polymorph S12. It is the closest among the orders that fit one supercell with the lowest, kept their moments before the hybrid and differ from it in the fitted pairs' alignments. The hybrid's difference is rounded to a hundredth of a meV
functional  meV a primitive cell
r²SCAN+U    0.007
HSE06       0.010
other orders that lie below that rival in r²SCAN+U and weren't run in HSE06: 4, the nearest within 0.002 meV of the lowest

No Monte Carlo for polymorph S12, as the fit doesn't determine the couplings: the orders' rms energy is under a tenth of a meV
range of the orders' energies, a spin, over k_B (K): 0.123

The lowest order after its own relaxation in r²SCAN+U+D4, polymorph S12
state         atoms  volume (Å³ an atom)  space group  E (eV)         gap (eV)  moments (μB)
lowest order  52     15.701               Pna2_1       -127245.77547  4.231     Er +2.97,-2.97,-2.97,+2.97



Our DFT code, the run with spin–orbit coupling, polymorph S12. Fully relativistic potentials give this energy a zero of its own.
  R²SCAN+U gives a shell that isn't half full too little orbital moment, in an f shell by several times, so its orbital and total
  moments here are unreliable
Magnetization: |M| = 0.0005 μB,  M = (+0.0000, -0.0005, +0.0000) μB
E sigma→0 (E₀):  -127117.031408 eV
--- Hubbard shell moments (per corrected site; Tr N in electrons; μ in μ_B) ---
  shell 0 (Er): Tr N=10.9920  μ_S=(+2.9036, -0.0001, +0.0001)  μ_L=(+0.9792, -0.0039, +0.0011)  μ=(+3.8828, -0.0040, +0.0011)
  shell 1 (Er): Tr N=10.9920  μ_S=(-2.9036, -0.0002, +0.0001)  μ_L=(-0.9793, -0.0040, +0.0010)  μ=(-3.8829, -0.0042, +0.0011)
  shell 2 (Er): Tr N=10.9920  μ_S=(-2.9036, -0.0002, -0.0001)  μ_L=(-0.9793, -0.0040, -0.0010)  μ=(-3.8829, -0.0042, -0.0010)
  shell 3 (Er): Tr N=10.9920  μ_S=(+2.9036, -0.0001, -0.0001)  μ_L=(+0.9795, -0.0034, -0.0010)  μ=(+3.8832, -0.0035, -0.0011)

Our DFT code, high-frequency dielectric response in HSE06, polymorph S12
The run gave no tensor, so it sets no share of exact exchange, and the final method is HSE06+D4.

On the structure relaxed in HSE06+D4, polymorph S12 (52 atoms, Pna2_1, 15.64 Å³ an atom). The gaps are between the points of a coarse k-mesh, and so are upper limits
method and order          E (eV)         gap (eV)  net moment (μB)  moments (μB)
HSE06+D4, lowest order    -127062.8794   5.571     0.0              Er +2.96,-2.96,-2.96,+2.96
HSE06+D4, parallel spins  -127062.87937  5.561     12.0             Er +2.96,+2.96,+2.96,+2.96

The lowest order's own cell after that relaxation, and its moments over 0.3 μB, polymorph S12
a =  -0.0000   7.1706   0.0000  (Å; length 7.171)
b =  -0.0001  -0.0000   9.9603  (Å; length 9.960)
c =  11.3870  -0.0000  -0.0002  (Å; length 11.387)
element  fractional position   moment (μB)
Er       0.1683 0.5008 0.5224  +2.96
Er       0.6683 0.0008 0.9780  -2.96
Er       0.3323 0.5008 0.0225  -2.96
Er       0.8323 0.0008 0.4780  +2.96

Starting structure, polymorph S13, as r²SCAN+rVV10 relaxed it
atoms  volume (Å³ an atom)
52     14.899

Our DFT code, linear response in r²SCAN+U, polymorph S13, in a first state, with U in = Er 4.0 eV, cell repeated 1×1×1
Crystal: 52 atoms, lattice volume = 774.738 Å³
The response gave no U.

Mean energy of the shell's filled levels (eV), polymorph S13, and the U at which r²SCAN+U meets HSE06: U in + (HSE06 − at U in) / (at U in + 1 − at U in)
element  measured from                      HSE06   at U in  at U in + 1  U (eV)
Er       the mean of the filled O p levels  -0.058  -0.448   -0.991       3.28

Our DFT code, linear response in r²SCAN+U, polymorph S13, in the lowest state of the search below, with U in = Er 3.28 eV, cell repeated 1×1×1
Crystal: 52 atoms, lattice volume = 774.738 Å³
Er (atom 48 and its equivalents): n₀ = 10.9923, χ₀ = -0.0120 eV⁻¹, χ = -0.0119 eV⁻¹, U = 0.891 eV
Er (atom 49 and its equivalents): n₀ = 10.9921, χ₀ = -0.0120 eV⁻¹, χ = -0.0119 eV⁻¹, U = 0.962 eV
Er (atom 50 and its equivalents): n₀ = 10.9921, χ₀ = -0.0120 eV⁻¹, χ = -0.0119 eV⁻¹, U = 0.962 eV
Er (atom 51 and its equivalents): n₀ = 10.9923, χ₀ = -0.0120 eV⁻¹, χ = -0.0119 eV⁻¹, U = 0.891 eV

Mean energy of the shell's filled levels (eV), polymorph S13, and the U at which r²SCAN+U meets HSE06: U in + (HSE06 − at U in) / (at U in + 1 − at U in)
element  measured from                      HSE06   at U in  at U in + 1  U (eV)
Er       the mean of the filled O p levels  -0.058  -0.045   -0.592       3.3

U by element, polymorph S13. The U used comes from the state before the last search, as the mean over that element's sites, and the last column is how far it moves when recalculated in that search's lowest state
element  U used (eV)  from              change (eV)
Er       3.28         matched to HSE06  0.02

Occupation-matrix control in r²SCAN+U, polymorph S13, Er with 11 electrons: 63 of 63 starts converged, and the lowest 13 end within 1 meV an ion of each other.
  
above lowest (eV an ion)  gap (eV)  moments (μB)
0.0000                    4.22      Er |m| 2.96 to 2.96

The routes to the ground state at that U, polymorph S13. Each is named for its start, which the run is free to leave. The fillings tried have the nominal charge's count of electrons, or one within an electron of it. Where none of them beat the state that the search began with, an element's lowest filling is that state's
route                          E (eV)         gap (eV)  moments (μB)
lowest of all                  -127241.80961  4.219     Er +2.96,+2.96,+2.96,+2.96
each element's lowest filling  -127241.80961  4.219     Er +2.96,+2.96,+2.96,+2.96
Our code's search              -127241.80961  4.219     Er +2.96,+2.96,+2.96,+2.96
U-ramping                      not converged            none

Unlike fillings after relaxation of the cell and atoms in r²SCAN+U+D4, polymorph S13. The spin orders are calculated on filling 2
state      atoms  volume (Å³ an atom)  space group  E (eV)         gap (eV)  moments (μB)
filling 1  52     15.218               P-1          -127245.73249  4.253     Er +2.96,+2.97,+2.97,+2.96
filling 2  52     15.233               P-1          -127245.73249  4.256     Er +2.96,+2.97,+2.97,+2.96

The primitive cell to which the supercells and wavevectors below refer, and its spins, polymorph S13
a =   7.1674   0.0026   0.0174  (Å; length 7.167)
b =  -0.0302   9.9698  -0.0206  (Å; length 9.970)
c =  -0.1339  -0.1710  11.0851  (Å; length 11.087)
element  fractional position   moment (μB)
Er       0.6544 0.2496 0.4697  +2.96
Er       0.1734 0.7682 0.0053  +2.96
Er       0.8274 0.2322 0.9944  +2.96
Er       0.3463 0.7509 0.5300  +2.96

Collinear spin orders in r²SCAN+U, polymorph S13, with the occupation matrices held (which in tests changed such energies by up to about a third): the lowest 14 of 32, each against parallel spins in its own supercell (rows of the matrix on the primitive cell)
supercell    spins     above parallel (meV a primitive cell)  gap (eV)
200/010/001  udduduud  -0.012                                 4.27
110/020/001  udduduud  -0.010                                 4.27
101/010/002  udduduud  -0.010                                 4.27
100/020/001  udduduud  -0.009                                 4.27
100/010/001  uddu      -0.008                                 4.27
110/020/001  uudddduu  -0.008                                 4.27
101/011/002  udduduud  -0.008                                 4.27
101/010/002  ududdudu  -0.008                                 4.27
200/010/001  uudddduu  -0.007                                 4.27
100/010/002  udduduud  -0.007                                 4.27
101/011/002  uudddduu  -0.006                                 4.27
200/010/001  uuuddddu  -0.006                                 4.27
100/011/002  udduduud  -0.006                                 4.27
200/010/001  ududdudu  -0.006                                 4.27

The order that is called the lowest from here on, polymorph S13
uuuu in 100/010/001
It lies 0.012 meV a primitive cell above udduduud in 200/010/001, and is taken because a near-tie goes to the earlier supercell in a fixed list, and to parallel spins.

Heisenberg fit, E = −Σ J s·s′ over pairs of unit spins within 8.41 Å, polymorph S13: 32 orders, rms energy 0.006 meV, rms miss of an order that is left out 0.001 meV
pair   distance (Å)  pairs a cell  J (meV)  error (meV)
Er–Er  5.26–5.26     1             0.000    0.000
Er–Er  5.43–5.43     2             -0.001   0.000
Er–Er  5.49–5.50     2             0.000    0.000
Er–Er  5.88–5.88     1             0.000    0.000
Er–Er  5.94–5.94     2             -0.001   0.000
Er–Er  6.58–6.58     1             -0.000   0.000
Er–Er  7.05–7.07     2             0.000    0.000
Er–Er  7.12–7.12     1             -0.000   0.000
Er–Er  7.17–7.17     4             -0.000   0.000
Er–Er  7.75–7.75     2             -0.000   0.000
Er–Er  7.89–7.89     2             -0.000   0.000
Er–Er  7.94–7.94     2             0.000    0.000
Er–Er  8.11–8.11     2             -0.001   0.000
Er–Er  8.26–8.26     2             0.000    0.000
Er–Er  8.35–8.35     2             -0.000   0.000

Our DFT code, HSE06, polymorph S13, the lowest order, run in supercell 100/010/001
Crystal: 52 atoms, lattice volume = 792.107 Å³
Magnetization: 12.0000 μB (248.0000 up, 236.0000 down)
Absolute magnetization: 12.0765 μB (∫|ρ↑−ρ↓|, with the PAW one-centre terms)
E sigma→0 (E₀):  -127054.650245 eV

Our DFT code, HSE06, polymorph S13, a rival (uddu in 100/010/001), run in supercell 100/010/001
Crystal: 52 atoms, lattice volume = 792.107 Å³
Magnetization: 0.0000 μB (242.0000 up, 242.0000 down)
Absolute magnetization: 12.0756 μB (∫|ρ↑−ρ↓|, with the PAW one-centre terms)
E sigma→0 (E₀):  -127054.650248 eV

That rival above the lowest order, polymorph S13. It is the closest among the orders that fit one supercell with the lowest, kept their moments before the hybrid and differ from it in the fitted pairs' alignments. The hybrid's difference is rounded to a hundredth of a meV
functional  meV a primitive cell
r²SCAN+U    -0.008
HSE06       -0.000
other orders that lie below that rival in r²SCAN+U and weren't run in HSE06: 4, the nearest within 0.009 meV of the lowest

No Monte Carlo for polymorph S13, as the fit doesn't determine the couplings: the orders' rms energy is under a tenth of a meV
range of the orders' energies, a spin, over k_B (K): 0.0366

The lowest order after its own relaxation in r²SCAN+U+D4, polymorph S13
state         atoms  volume (Å³ an atom)  space group  E (eV)         gap (eV)  moments (μB)
lowest order  52     15.233               P-1          -127245.73249  4.256     Er +2.96,+2.97,+2.97,+2.96



Our DFT code, the run with spin–orbit coupling, polymorph S13. Fully relativistic potentials give this energy a zero of its own.
  R²SCAN+U gives a shell that isn't half full too little orbital moment, in an f shell by several times, so its orbital and total
  moments here are unreliable
Magnetization: |M| = 11.8034 μB,  M = (+11.8034, -0.0001, -0.0000) μB
E sigma→0 (E₀):  -127116.880448 eV
--- Hubbard shell moments (per corrected site; Tr N in electrons; μ in μ_B) ---
  shell 0 (Er): Tr N=10.9923  μ_S=(+2.9035, -0.0001, +0.0001)  μ_L=(+0.9729, -0.0018, +0.0038)  μ=(+3.8764, -0.0019, +0.0039)
  shell 1 (Er): Tr N=10.9922  μ_S=(+2.9032, +0.0000, -0.0002)  μ_L=(+0.9684, +0.0004, -0.0034)  μ=(+3.8716, +0.0004, -0.0036)
  shell 2 (Er): Tr N=10.9922  μ_S=(+2.9032, +0.0000, -0.0002)  μ_L=(+0.9675, +0.0002, -0.0025)  μ=(+3.8707, +0.0002, -0.0027)
  shell 3 (Er): Tr N=10.9923  μ_S=(+2.9035, -0.0001, +0.0001)  μ_L=(+0.9729, -0.0018, +0.0038)  μ=(+3.8765, -0.0019, +0.0039)

Our DFT code, high-frequency dielectric tensor by linear response in HSE06, polymorph S13, and the hybrid's share of exact exchange
  2.749   -0.010    0.059
 -0.010    2.793   -0.008
  0.058   -0.007    2.704
3 / trace = 3 / 8.246 = 0.364
Our DFT code warned that the k-mesh looks too coarse for this response.

On the structure relaxed in r2SCAN+EpsX+D4, polymorph S13 (52 atoms, P-1, 15.056 Å³ an atom). The gaps are between the points of a coarse k-mesh, and so are upper limits
method and order              E (eV)         gap (eV)  net moment (μB)  moments (μB)
r2SCAN+EpsX+D4, lowest order  -127190.45127  8.162     12.0             Er +2.98,+2.98,+2.98,+2.98
HSE06+D4, lowest order        -127062.55485  5.873     12.0             Er +2.96,+2.96,+2.96,+2.96

The lowest order's own cell after that relaxation, and its moments over 0.3 μB, polymorph S13
a =   7.1226   0.0031   0.0266  (Å; length 7.123)
b =  -0.0294   9.9243  -0.0151  (Å; length 9.924)
c =  -0.1189  -0.1641  11.0754  (Å; length 11.077)
element  fractional position   moment (μB)
Er       0.6529 0.2492 0.4706  +2.98
Er       0.1753 0.7672 0.0063  +2.98
Er       0.8254 0.2333 0.9935  +2.98
Er       0.3478 0.7513 0.5292  +2.98

Starting structure, polymorph S15, from a relaxation in r²SCAN+rVV10 that didn't meet its tolerances
atoms  volume (Å³ an atom)
52     15.197

Our DFT code, linear response in r²SCAN+U, polymorph S15, in a first state, with U in = Er 4.0 eV, cell repeated 1×1×1
Crystal: 52 atoms, lattice volume = 790.219 Å³
The response gave no U.

Mean energy of the shell's filled levels (eV), polymorph S15, and the U at which r²SCAN+U meets HSE06: U in + (HSE06 − at U in) / (at U in + 1 − at U in)
element  measured from                      HSE06   at U in  at U in + 1  U (eV)
Er       the mean of the filled O p levels  -0.067  -0.462   -1.004       3.27

Our DFT code, linear response in r²SCAN+U, polymorph S15, in the lowest state of the search below, with U in = Er 3.27 eV, cell repeated 1×1×1
Crystal: 52 atoms, lattice volume = 790.219 Å³
Er (atom 48 and its equivalents): n₀ = 10.9914, χ₀ = -0.0120 eV⁻¹, χ = -0.0118 eV⁻¹, U = 0.972 eV
Er (atom 49 and its equivalents): n₀ = 10.9932, χ₀ = -0.0122 eV⁻¹, χ = -0.0121 eV⁻¹, U = 0.870 eV
Er (atom 50 and its equivalents): n₀ = 10.9912, χ₀ = -0.0123 eV⁻¹, χ = -0.0121 eV⁻¹, U = 0.944 eV
Er (atom 51 and its equivalents): n₀ = 10.9934, χ₀ = -0.0119 eV⁻¹, χ = -0.0118 eV⁻¹, U = 0.883 eV

Mean energy of the shell's filled levels (eV), polymorph S15, and the U at which r²SCAN+U meets HSE06: U in + (HSE06 − at U in) / (at U in + 1 − at U in)
element  measured from                      HSE06   at U in  at U in + 1  U (eV)
Er       the mean of the filled O p levels  -0.067  -0.051   -0.596       3.3

U by element, polymorph S15. The U used comes from the state before the last search, as the mean over that element's sites, and the last column is how far it moves when recalculated in that search's lowest state
element  U used (eV)  from              change (eV)
Er       3.27         matched to HSE06  0.03

Occupation-matrix control in r²SCAN+U, polymorph S15, Er with 11 electrons: 63 of 63 starts converged (its two orbital bases give 63 distinct high-spin fillings), and the lowest 10 are listed.
  
start                                                                        above lowest (eV an ion)  gap (eV)  moments (μB)
↑ z3 xz2 yz2 z(x2-y2) xyz x(x2-3y2) y(3x2-y2), ↓ xz2 yz2 z(x2-y2) xyz        0.0000                    4.21      Er |m| 2.96 to 2.96
↑ x3 y3 z3 x(y2-z2) y(z2-x2) z(x2-y2) xyz, ↓ y3 x(y2-z2) z(x2-y2) xyz        0.0000                    4.21      Er |m| 2.96 to 2.96
↑ x3 y3 z3 x(y2-z2) y(z2-x2) z(x2-y2) xyz, ↓ x3 y(z2-x2) z(x2-y2) xyz        0.0000                    4.21      Er |m| 2.96 to 2.96
↑ x3 y3 z3 x(y2-z2) y(z2-x2) z(x2-y2) xyz, ↓ z3 x(y2-z2) y(z2-x2) xyz        0.0000                    4.21      Er |m| 2.96 to 2.96
↑ z3 xz2 yz2 z(x2-y2) xyz x(x2-3y2) y(3x2-y2), ↓ z3 xz2 yz2 y(3x2-y2)        0.0000                    4.21      Er |m| 2.96 to 2.96
↑ z3 xz2 yz2 z(x2-y2) xyz x(x2-3y2) y(3x2-y2), ↓ z3 xz2 yz2 x(x2-3y2)        0.0000                    4.21      Er |m| 2.96 to 2.96
↑ z3 xz2 yz2 z(x2-y2) xyz x(x2-3y2) y(3x2-y2), ↓ z3 yz2 x(x2-3y2) y(3x2-y2)  0.0000                    4.21      Er |m| 2.96 to 2.96
↑ x3 y3 z3 x(y2-z2) y(z2-x2) z(x2-y2) xyz, ↓ x3 y3 z3 z(x2-y2)               0.0000                    4.21      Er |m| 2.96 to 2.96
↑ x3 y3 z3 x(y2-z2) y(z2-x2) z(x2-y2) xyz, ↓ x3 y3 z3 y(z2-x2)               0.0000                    4.21      Er |m| 2.96 to 2.96
↑ x3 y3 z3 x(y2-z2) y(z2-x2) z(x2-y2) xyz, ↓ y3 z3 x(y2-z2) xyz              0.0036                    4.21      Er |m| 2.96 to 2.97

The routes to the ground state at that U, polymorph S15. Each is named for its start, which the run is free to leave. The fillings tried have the nominal charge's count of electrons, or one within an electron of it. Where none of them beat the state that the search began with, an element's lowest filling is that state's
route                          E (eV)         gap (eV)  moments (μB)
lowest of all                  -127241.64898  4.206     Er +2.96,+2.96,+2.96,+2.96
each element's lowest filling  -127241.64898  4.206     Er +2.96,+2.96,+2.96,+2.96
Our code's search              -127241.64898  4.206     Er -2.96,-2.96,-2.96,-2.96
U-ramping                      not converged            none

Unlike fillings after relaxation of the cell and atoms in r²SCAN+U+D4, polymorph S15. The spin orders are calculated on filling 1
state      atoms  volume (Å³ an atom)  space group  E (eV)         gap (eV)  moments (μB)
filling 1  52     15.615               P1           -127245.52531  4.24      Er +2.97,+2.96,+2.97,+2.96
filling 2  52     15.595               P1           -127245.50907  4.241     Er +2.97,+2.96,+2.97,+2.96

The primitive cell to which the supercells and wavevectors below refer, and its spins, polymorph S15
a =   7.1905  -0.0073  -0.0076  (Å; length 7.190)
b =   0.2357  10.0236   0.0119  (Å; length 10.026)
c =   0.2140   0.1681  11.2659  (Å; length 11.269)
element  fractional position   moment (μB)
Er       0.0953 0.4972 0.7222  +2.97
Er       0.5847 0.9926 0.2647  +2.96
Er       0.9201 0.5120 0.2365  +2.97
Er       0.4278 0.0029 0.7774  +2.96
